# Powder patterns and thermal motion: TiMn2Se4O2, polymorph S2

DFT here is VASP in r²SCAN+rVV10.

The nominal charges in TiMn2Se4O2 are Ti +4, Mn +4, Se -2 and O -2.

Conventional cell of polymorph S2 at 300 K, from DFT's static cell and the learned potential's expansion by zero-point and thermal motion together
Polymorph S2's values are those of ordering S2 (P2_1, 18 atoms) alone. It stands for 100% of the weight at 300 K, which is its own and that of any other orderings that weren't calculated and are assigned to it. It is periodic, so disorder among the sites isn't included.
| Space group | a (Å) | b | c | α (°) | β | γ |
| --- | --- | --- | --- | --- | --- | --- |
| P2_1 | 6.996 | 5.185 | 9.209 | 90.0 | 101.3 | 90.0 |

Its highest X-ray peaks from 2θ = 3.1° to 70°, simulated for a wavelength of 1.5406 Å and lines 0.12° wide, each given by the reflection that adds the most at its top, and how far the learned potential's own cell would shift that
| h k l | d (Å) | 2θ (°) | Peak's height (highest = 100) | Shift in 2θ (°) |
| --- | --- | --- | --- | --- |
| 1 1 −2 | 3.247 | 27.45 | 47 | 0.03 |
| 0 0 3 | 3.010 | 29.65 | 51 | 0.03 |
| 2 1 0 | 2.861 | 31.24 | 52 | −0.05 |
| 2 1 −2 | 2.618 | 34.23 | 76 | 0.01 |
| 2 1 1 | 2.607 | 34.37 | 100 | −0.06 |
| 0 2 2 | 2.248 | 40.07 | 35 | 0.01 |

Mean square displacements in S2 at 300 K, in the learned potential (Å²)
| O | Ti | Mn | Se |
| --- | --- | --- | --- |
| 0.0090 | 0.0060 | 0.0120 | 0.0098 |

Limits and warnings
Texture, absorption, anomalous scattering and diffuse scattering are left out.
Each ordering is periodic, so lines that come only from its order would be weaker, broader or absent in a disordered sample.
The neutron pattern is the nuclei's alone, with no magnetic lines.
For Mn in S2 44% of the rms force isn't harmonic at 600 K, so that element's motion is rough from there.
No separate long-range electric term is added to the phonons, so the splitting of longitudinal from transverse optical modes is missing at Γ and rough near it.
Fluorescence from Mn would raise the background at this wavelength (copper Kα₁).
